# Phonons of BaPb2Br2O2 in DFT: BaCaPb4Br2O5

Calculated with VASP (r²SCAN+rVV10) and phonopy.

## The displacements

| Run | Atom | Displacement (Å) | Energy above the undisplaced cell (meV) | Restoring force over displacement (eV/Å²) | Electronic steps |
| --- | --- | --- | --- | --- | --- |
| 1 | O 1 | 0.0000 0.0200 0.0000 | 1.85 | 9.508 | 12 |
| 2 | O 1 | 0.0116 0.0093 0.0133 | 1.04 | 5.758 | 11 |
| 3 | O 1 | 0.0119 −0.0092 −0.0132 | 1.22 | 5.567 | 12 |
| 4 | Br 17 | 0.0116 0.0093 0.0133 | 0.92 | 2.435 | 12 |
| 5 | Br 17 | 0.0119 −0.0092 −0.0132 | 0.73 | 2.582 | 12 |
| 6 | Br 21 | 0.0116 0.0093 0.0133 | 0.30 | 1.444 | 12 |
| 7 | Br 21 | 0.0119 −0.0092 −0.0132 | 0.81 | 2.989 | 11 |
| 8 | Ba 33 | 0.0116 0.0093 0.0133 | 0.33 | 3.119 | 12 |
| 9 | Ba 33 | 0.0119 −0.0092 −0.0132 | 0.80 | 5.662 | 11 |
| 10 | Pb 41 | 0.0116 0.0093 0.0133 | 2.43 | 8.946 | 11 |
| 11 | Pb 41 | 0.0119 −0.0092 −0.0132 | 1.54 | 7.518 | 12 |
| 12 | Pb 45 | 0.0116 0.0093 0.0133 | 2.10 | 13.949 | 12 |
| 13 | Pb 45 | 0.0119 −0.0092 −0.0132 | 1.10 | 5.939 | 12 |
| 14 | O 1 | 0.0000 −0.0200 0.0000 | 1.93 | 9.653 | 11 |
| 15 | O 1 | −0.0116 −0.0093 −0.0133 | 1.26 | 5.997 | 12 |
| 16 | O 1 | −0.0119 0.0092 0.0132 | 0.98 | 5.715 | 11 |
| 17 | Br 17 | −0.0116 −0.0093 −0.0133 | 0.01 | 2.444 | 11 |
| 18 | Br 17 | −0.0119 0.0092 0.0132 | 0.25 | 2.564 | 11 |
| 19 | Br 21 | −0.0116 −0.0093 −0.0133 | 0.22 | 1.457 | 11 |
| 20 | Br 21 | −0.0119 0.0092 0.0132 | 0.34 | 3.041 | 11 |
| 21 | Ba 33 | −0.0116 −0.0093 −0.0133 | 0.87 | 3.167 | 11 |
| 22 | Ba 33 | −0.0119 0.0092 0.0132 | 1.38 | 5.510 | 12 |
| 23 | Pb 41 | −0.0116 −0.0093 −0.0133 | 1.17 | 9.392 | 11 |
| 24 | Pb 41 | −0.0119 0.0092 0.0132 | 1.48 | 7.848 | 12 |
| 25 | Pb 45 | −0.0116 −0.0093 −0.0133 | 3.23 | 12.986 | 12 |
| 26 | Pb 45 | −0.0119 0.0092 0.0132 | 1.24 | 6.035 | 11 |

## The run that the report quotes

```
DAV:   6    -0.151111673815E+04    0.13816E-02   -0.51921E-03  1120   0.381E-01    0.192E-01
DAV:   7    -0.151111680046E+04   -0.62313E-04   -0.11133E-02  1176   0.374E-01    0.147E-01
DAV:   8    -0.151111648986E+04    0.31060E-03   -0.15161E-03  1064   0.195E-01    0.666E-02
DAV:   9    -0.151111650272E+04   -0.12863E-04   -0.93944E-04  1088   0.790E-02    0.153E-02
DAV:  10    -0.151111650363E+04   -0.90242E-06   -0.76262E-05   912   0.354E-02    0.615E-03
DAV:  11    -0.151111650566E+04   -0.20359E-05   -0.19386E-05   792   0.182E-02    0.801E-03
DAV:  12    -0.151111650502E+04    0.63681E-06   -0.24763E-06   496   0.139E-02
   1 F= -.15111165E+04 E0= -.15111165E+04  d E =-.701276-103
```

```
  FREE ENERGIE OF THE ION-ELECTRON SYSTEM (eV)
  ---------------------------------------------------
  free  energy   TOTEN  =     -1511.11650502 eV

  energy  without entropy=    -1511.11650502  energy(sigma->0) =    -1511.11650502
 POSITION                                       TOTAL-FORCE (eV/Angst)
 -----------------------------------------------------------------------------------
     10.63284     -0.02653     -2.81645        -0.004176     -0.001530      0.003337
     10.63284      5.79626     -2.81645         0.002696      0.006154      0.005765
      3.23752     -0.02653     -2.80970        -0.000845      0.000848      0.003022
      3.23752      5.79626     -2.80970        -0.002424      0.000271      0.007270
      4.15779      2.88486      2.80296         0.081977      0.099567      0.101858
      4.15779      8.70765      2.80296         0.003112      0.002652     -0.006422
     11.55311      2.88486      2.79621         0.000857      0.002024     -0.008623
     11.55311      8.70765      2.79621         0.000780      0.001314     -0.008269
      4.15779     11.67212      2.80296         0.044083     -0.029132      0.052894
      4.15779      5.84933      2.80296         0.003119     -0.011804     -0.005546
     11.55311     11.67212      2.79621         0.000296     -0.001355     -0.008411
     11.55311      5.84933      2.79621         0.001216     -0.000996     -0.008531
     10.63284      8.76072     -2.81645         0.000402     -0.003339     -0.001853
     10.63284      2.93793     -2.81645        -0.001320     -0.002496      0.008000
      3.23752      8.76072     -2.80970        -0.003734     -0.003010      0.004325
      3.23752      2.93793     -2.80970        -0.000389      0.000375      0.005288
      8.08278      7.27849     -5.33361        -0.033350      0.002064     -0.000298
      8.08278      1.45570     -5.33361        -0.028021     -0.001745     -0.007653
      7.97763     13.10128      3.01610        -0.032628      0.000464     -0.008325
      7.97763      7.27849      3.01610        -0.030807     -0.000458     -0.009302
     13.34724      7.27849     -0.10523        -0.013429      0.000009      0.006119
     13.34724      1.45570     -0.10523        -0.014904      0.000116      0.006969
      5.95192      7.27849     -0.09849        -0.011467     -0.000734      0.008461
      5.95192      1.45570     -0.09849         0.003684      0.001588      0.004202
      1.44339      4.36709      0.09174         0.010466      0.005775     -0.008025
      1.44339     10.18989      0.09174         0.013219     -0.003833     -0.008640
      8.83871      4.36709      0.08500         0.011271      0.000207     -0.007035
      8.83871     10.18989      0.08500         0.012506     -0.000286     -0.007900
      6.70786      4.36709      5.32012         0.027256     -0.000764      0.006129
      6.70786     10.18989      5.32012         0.027787      0.001657      0.007695
      6.81300     -1.45570     -3.02959         0.032905      0.000585      0.007011
      6.81300      4.36709     -3.02959         0.030636     -0.000548      0.008492
      8.65249      7.27849     -2.08472         0.019435     -0.001273     -0.001662
      8.65249      1.45570     -2.08472         0.022014      0.000893      0.000701
      8.54734     13.10128      6.26500         0.026355      0.001206      0.001961
      8.54734      7.27849      6.26500         0.031443     -0.001934      0.012827
      6.13815      4.36709      2.07123        -0.006714      0.015301     -0.002608
      6.13815     10.18989      2.07123        -0.022025     -0.003765     -0.001866
      6.24329     -1.45570     -6.27849        -0.023197     -0.001859      0.000197
      6.24329      4.36709     -6.27849        -0.020394      0.002332     -0.000562
      4.72593     13.10128      4.65209        -0.015574     -0.015881      0.022227
      4.72593      7.27849      4.65209        -0.027721      0.002903     -0.021027
      4.83108      7.27849     -3.69763        -0.027896      0.000817     -0.021978
      4.83108      1.45570     -3.69763        -0.030751     -0.000530     -0.020677
      3.29376      1.46500      1.42214        -0.118838     -0.088978     -0.206367
      3.28211      7.27849      1.40881         0.025494      0.003814      0.015494
     10.67742      1.45570      1.40207         0.030873      0.000374      0.021035
     10.67742      7.27849      1.40207         0.029147      0.000084      0.021500
     11.50853     10.18989     -1.42230        -0.026326      0.001800     -0.016864
     11.50853      4.36709     -1.42230        -0.027347     -0.002380     -0.018454
      4.11321     10.18989     -1.41556        -0.033265      0.004333     -0.013867
      4.11321      4.36709     -1.41556        -0.031696     -0.002658     -0.020106
     10.06470     -1.45570     -4.66558         0.012892      0.024224      0.039409
     10.06470      4.36709     -4.66558         0.022825     -0.002180      0.019257
      9.95956      4.36709      3.68414         0.030351     -0.000004      0.025368
      9.95956     10.18989      3.68414         0.030144     -0.000277      0.024055
 -----------------------------------------------------------------------------------
    total drift:                               -0.000127     -0.000599     -0.000404
```

## Frequencies at the wave vectors that the supercell holds, in THz

(0.000, 0.500, 0.500): 0.78 0.82 0.82 1.05 1.14 1.44 1.68 1.71 1.84 1.87 1.99 2.00 2.13 2.18 2.22 2.35 2.60 2.66 2.79 2.81 2.84 2.97 3.07 3.34 3.36 3.48 3.73 3.79 4.16 4.39 5.54 7.41 7.56 9.12 9.21 10.00 11.25 11.61 11.64 13.15 15.25 15.29

(0.500, 0.500, 0.000): 1.14 1.14 1.19 1.19 1.44 1.44 1.74 1.74 1.83 1.83 1.97 1.97 2.12 2.12 2.27 2.27 2.38 2.38 2.64 2.64 2.99 2.99 3.24 3.24 3.52 3.52 3.83 3.83 4.09 4.09 8.03 8.03 8.78 8.78 9.34 9.34 11.21 11.21 13.69 13.69 14.20 14.20

(0.500, 0.000, 0.500): 1.17 1.17 1.28 1.28 1.37 1.37 1.70 1.70 1.77 1.77 2.08 2.08 2.21 2.21 2.38 2.38 2.49 2.49 2.54 2.54 2.79 2.79 3.31 3.31 3.43 3.43 3.80 3.80 4.22 4.22 8.12 8.12 8.80 8.80 9.42 9.42 11.05 11.05 13.77 13.77 14.28 14.28
